# Thermal expansion and heat capacity: KAsPo3, polymorph S6

The nominal charges in KAsPo3 are K +1, As +5 and Po -2.

Thermal expansion and heat capacity of polymorph S6, from harmonic phonons in PET-MAD
| At 300 K | Value | Error bar | The bar covers |
| --- | --- | --- | --- |
| Volume expansion, first order (10⁻⁶/K) | 59.8 | ±21.0 | the two theories; the overall force ratio to DFT |
| Volume expansion, quasi-harmonic over volume (10⁻⁶/K) | 79.0 | ±26.3 | the two theories; the fit's range; the overall force ratio to DFT |
| Grüneisen parameter, αBV/Cv | 0.80 | ±0.26 | the two theories; the overall force ratio to DFT |
| Cp (J/(K mol of atoms)) | 25.04 | ±0.22 | the expansion's bar |
| Vibrational entropy (J/(K mol of atoms)) | 54.37 | ±1.45 | the overall force ratio to DFT |
| Static bulk modulus (GPa) | 13.8 | ±1.7 | the overall force ratio to DFT |
| Bulk modulus, quasi-harmonic over volume (GPa) | 11.7 | ±1.8 | the fit's range; the overall force ratio to DFT |
| Cp (J/(g K)) | 0.169 | ±0.001 | the expansion's bar |
| Debye temperature of the hot limit, from the mean square frequency (K) | 174 | not calculated | nothing |

Linear expansion of S6 at 300 K, to first order (10⁻⁶/K)
| Run | Along a | Along b | Along c | Least principal value | Middle | Greatest |
| --- | --- | --- | --- | --- | --- | --- |
| Main | 41.7 | 32.4 | −15.0 | −19.0 | 31.6 | 47.1 |

Against temperature
| T (K) | Volume expansion, first order (10⁻⁶/K) | Volume expansion, quasi-harmonic over volume (10⁻⁶/K) | Cp, first order (J/(g K)) | Bulk modulus, quasi-harmonic over volume (GPa) |
| --- | --- | --- | --- | --- |
| 100 | 53.7 | 59.2 | 0.149 | 13.0 |
| 200 | 58.7 | 70.6 | 0.164 | 12.4 |
| 300 | 59.8 | 79.0 | 0.169 | 11.7 |
| 400 | 60.2 | 88.4 | 0.171 | 11.0 |
| 600 | 60.4 | none | 0.175 | none |

Sources of the error bar on the first-order volume expansion of S6, added in quadrature
| Source | Arithmetic | Change (10⁻⁶/K) |
| --- | --- | --- |
| the two theories | 79.04 − 59.78 | 19.26 |
| the overall force ratio to DFT | 59.78 × (0.89²/0.92 − 1) | −8.31 |

Limits and warnings
No bar covers anharmonicity beyond the quasi-harmonic level or the functional's error. The test against DFT enters only as overall ratios of the forces in a fixed cell, and strains nothing, so the potential's error can be far over these bars, most of all in the bulk modulus.
A repeat of S6 in a supercell of 180 atoms had 0.34% of its interpolated modes imaginary beyond 0.3i THz, so it gives no value, and the results are sensitive to those settings.
For these phonons DFT's structure of S6 was relaxed afresh in PET-MAD, which changed it by 4.6% in volume and up to 0.38 Å in an atom's place. The phonons are those of the result, which can differ from the search's structure too.
With the force constants interpolated between the supercell's own wave vectors, S6 has imaginary modes down to 0.13i THz, which are left out of any sum that meets them. At q = (1/8, −1/8, −3/8) in the conventional cell's reciprocal axes, interpolation gives 0.13i THz, and a supercell that holds that wave vector gives 0.25 THz. So that mode is an artefact of the interpolation.
In S6 55% of the rms force at 600 K isn't harmonic, so its values at that temperature and above are rough.
For Po in S6 41% of the rms force isn't harmonic at 300 K, so that element's motion is rough from there.
No separate long-range electric term is added to the phonons, so the splitting of longitudinal from transverse optical modes is missing at Γ and rough near it.
Values above room temperature assume that the phase survives.

Potential
The potential here is PET-MAD (pet-mad-s v1.6.0), an open one that learned r²SCAN and covers these elements. It has no spin–orbit coupling, and no bar covers that. Po is given a mass of 208.98, and the heat and damage of radioactive decay are left out.

Wall time and hardware
The relaxation and the phonons at rest, under strain and at each volume, with their tests, in PET-MAD, for S6 (60 atoms in the cell): 1,572 s on 60 CPU cores, of which the potential used 20.


The route over volume fits a parabola to the phonons' free energy and entropy. On the same volumes, other polynomials give:
| T (K) | Fit | Volume expansion (10⁻⁶/K) | Bulk modulus (GPa) |
| --- | --- | --- | --- |
| 400 | Parabola, as above | 88.4 | 11.0 |
| 400 | Cubic | 71.5 | 13.8 |
| 400 | Quartic | 71.3 | 14.1 |
So these quasi-harmonic values hang on the fit's order, which no bar covers. The higher orders also follow the noise more, so they
  don't replace the parabola's.